# Thermodynamic integration for S32: TlAgAs3AuO9

Its self-consistent runs, the preliminary ones and those for corrections included. Energies and band edges depend on the cutoff and k-points, and different programs and functionals share no zero
| Program | Functional | Cutoff (eV) | Cell | Å³/atom | k-points | Energy (eV) | Pressure (GPa) | Largest force (eV/Å) |
| --- | --- | --- | --- | --- | --- | --- | --- | --- |
| VASP | r2scan+rvv10 | 600 | Tl2Ag2Au2As6O18 | 12.942 | 12 | −463.59964 | −0.040 | 0.0161 |
| VASP | r2scan+rvv10 | 600 | Tl4Ag4Au4As12O36 | 20.224 | 6 | −901.69316 | −0.413 | 7.5063 |
| VASP | r2scan+rvv10 | 600 | Tl4Ag4Au4As12O36 | 13.956 | 3 | −913.57567 | −4.440 | 5.6257 |
| VASP | r2scan+rvv10 | 600 | Tl4Ag4Au4As12O36 | 19.702 | 4 | −899.00058 | 0.163 | 6.8016 |
| VASP | r2scan+rvv10 | 600 | Tl2Ag2Au2As6O18 | 13.059 | 5 | −462.29574 | −0.286 | 2.6574 |
| VASP | r2scan+rvv10 | 600 | Tl4Ag4Au4As12O36 | 20.537 | 6 | −893.93746 | −1.046 | 6.0737 |
| VASP | r2scan+rvv10 | 600 | Tl4Ag4Au4As12O36 | 19.749 | 3 | −899.07128 | −3.300 | 5.7704 |
| VASP | r2scan+rvv10 | 600 | Tl4Ag4Au4As12O36 | 13.896 | 4 | −914.52515 | −2.662 | 6.2763 |
| VASP | r2scan+rvv10 | 600 | Tl2Ag2Au2As6O18 | 13.250 | 5 | −459.99818 | −1.732 | 3.5477 |
| VASP | r2scan+rvv10 | 600 | Tl4Ag4Au4As12O36 | 25.152 | 6 | −890.42036 | −1.342 | 7.4174 |
| VASP | r2scan+rvv10 | 600 | Tl4Ag4Au4As12O36 | 13.559 | 3 | −920.72753 | −3.231 | 3.6612 |
| VASP | r2scan+rvv10 | 600 | Tl4Ag4Au4As12O36 | 13.276 | 4 | −923.26403 | −2.278 | 2.8916 |
| VASP | r2scan+rvv10 | 600 | Tl2Ag2Au2As6O18 | 13.151 | 5 | −459.78526 | 2.543 | 4.4777 |
| VASP | r2scan+rvv10 | 600 | Tl4Ag4Au4As12O36 | 21.361 | 6 | −893.05262 | −0.960 | 7.1609 |
